# Inelastic neutron scattering: AgB3PbF12, polymorph S16

The nominal charges in AgB3PbF12 are Ag +1, B +3, Pb +2 and F -1.

Inelastic neutron scattering of polymorph S16: peaks of a powder's coherent one-phonon spectrum at 20 K, from the learned potential's phonons, averaged over Q from 2 to 10 1/Å
A peak is a bin, 1.31 meV wide, that stands over three combined standard errors above the dip between it and any higher one. The search starts after the first bin that lies wholly above 0.1 THz, and at most the ten highest are listed.
| Energy (meV) | THz | S (fm² per meV and atom) | Standard error of S over ten batches of directions |
| --- | --- | --- | --- |
| 4.6 | 1.11 | 0.3282 | ±0.0048 |
| 7.2 | 1.74 | 0.2998 | ±0.0043 |
| 12.4 | 3.00 | 0.2390 | ±0.0023 |
| 45.1 | 10.91 | 0.0617 | ±0.0009 |
| 47.7 | 11.54 | 0.0265 | ±0.0003 |
| 64.7 | 15.65 | 0.0943 | ±0.0008 |
| 97.4 | 23.55 | 0.0390 | ±0.0004 |
| 122.3 | 29.56 | 0.0180 | ±0.0004 |
| 128.8 | 31.14 | 0.0148 | ±0.0003 |
| 143.2 | 34.62 | 0.0100 | ±0.0002 |

Limits and warnings
The bars cover the sampling alone. Incoherent scattering, absorption, scattering by several phonons and the modes' widths are left out, as is which Q and E an instrument can reach.
With the force constants interpolated between the supercell's own wave vectors, S16 has imaginary modes down to 0.31i THz, which are left out of any sum that meets them. At q = (−1/12, −1/12, −1/12) in the conventional cell's reciprocal axes, interpolation gives 0.31i THz, and a supercell that holds that wave vector gives 0.28 THz. So that mode is an artefact of the interpolation. False softness tends to overstate the atoms' thermal motion, and makes other values that hang on the lowest modes less sure.
In S16 51% of the rms force at 300 K isn't harmonic, so its values at that temperature and above are rough.
For Ag in S16 43% of the rms force isn't harmonic at 100 K, so that element's motion is rough from there.
No separate long-range electric term is added to the phonons, so the splitting of longitudinal from transverse optical modes is missing at Γ and rough near it.
Neutrons are strongly absorbed by natural B, and that absorption is left out.

Wall time and hardware
The phonons, the pair distributions and the neutron spectra together, in the learned potential, for S16 (34 atoms in the cell): 52 s on one H100 and 20 CPU cores, both shared with up to five other calculations.
